# The defects' optical transitions: K4TaNbVSbO12, polymorph S14

The nominal charges in K4TaNbVSbO12 are K +1, Ta +5, Nb +5, V +5, Sb +5 and O -2.

Light moves an electron faster than the atoms can follow. So a defect absorbs at its level's distance from a band plus the energy by which its new charge then relaxes, and emits at that distance less the relaxation of its old one. Each of those relaxation energies needs one charge calculated with the atoms where the other charge had left them.

The supercell of 120 atoms, the settings of VASP's r²SCAN+rVV10, the formation energy and the crystal's chemical potentials are those of the native point defects. There the perfect cell's energy was −1522.7494 eV, and HSE06's band edges gave E_v = −0.052 eV and a gap of 3.52 eV.

In such a cell the atoms screen the old charge q′, and only the electrons screen the new one, q. A unit charge's images cost 0.3512 eV with the electronic permittivity (as DFT gave it for the dielectric response, with principal values of 4.48, 4.73 and 5.04) and 0.0412 eV with the static one, so the relaxed atoms hold a charge p = −q′(1 − 0.0412/0.3512). After Gake, Kumagai, Freysoldt and Oba, the correction is then the old charge's own, less 0.3512(q′ + p)², plus 0.3512(q + p)², less (q + p)C + (q − q′)C′. C is the constant by which the sudden change of potential at the far atoms differs from a point charge's, and C′ is the old charge's such constant, from its table. That point charge is put on the atom with the largest share of the orbital, if that is over a quarter, and otherwise on the defect. A transition's error bar has those two constants' scatter and the two states' change with k. Levels in the gap were taken with common defects first. The list needn't be complete, and some of its defects may be rare.

## The Nb-on-Ta antisite (0/−1)

Among the native defects, the two relaxed states gave these values.

| State | E_defect − E_perfect (eV) | Far atoms' constant (V) | E_corr (eV) | E_f against the pure elements, at E_F = 0 (eV) |
|---|---|---|---|---|
| Nb-on-Ta antisite at 0 | 25.165 | 0.000 | 0.000 | 1.29 |
| Nb-on-Ta antisite at −1 | 28.143 | −0.021 | 0.020 | 4.34 |

At charge 0, with the atoms of charge −1, VASP ended with these iterations and levels, in eV.

```
       N       E                     dE             d eps       ncg     rms          rms(c)
...
DAV:   5    -0.149719190556E+04    0.22644E-01   -0.40529E-01  1296   0.150E+00    0.183E+00
DAV:   6    -0.149718858012E+04    0.33254E-02   -0.16410E-01  1240   0.100E+00    0.114E+00
DAV:   7    -0.149718288026E+04    0.56999E-02   -0.72297E-02  1240   0.675E-01    0.471E-01
DAV:   8    -0.149718129009E+04    0.15902E-02   -0.10455E-02  1184   0.272E-01    0.186E-01
DAV:   9    -0.149718121137E+04    0.78722E-04   -0.43698E-03  1128   0.151E-01    0.183E-01
DAV:  10    -0.149718120269E+04    0.86754E-05   -0.73430E-04   616   0.788E-02
   1 F= -.14971812E+04 E0= -.14971812E+04  d E =-.287588E-32

  free  energy   TOTEN  =     -1497.18120269 eV
  energy  without entropy=    -1497.18120269  energy(sigma->0) =    -1497.18120269

 k-point     1 :       0.2300    0.3530    0.2500
  band No.  band energies     occupation
    409       0.4128      2.00000
    410       0.4575      2.00000
    411       0.4961      2.00000
    412       0.5422      2.00000
    413       0.5546      2.00000
    414       0.6462      2.00000
    415       2.4265      0.00000
    416       2.7515      0.00000
    417       2.8001      0.00000
    418       2.8639      0.00000
    419       3.0038      0.00000
    420       3.0157      0.00000
```

This single point took 5 min of wall time on 16 CPU cores. Its potentials at the atoms were these, and are compared with those of the old charge's relaxed cell. Its atoms are O 1 to 72, K 73 to 96, V 97 to 102, Nb 103 to 109, Sb 110 to 115 and Ta 116 to 120.

```
       1 -76.3996       2 -76.4651       3 -76.4197       4 -76.9149       5 -77.5439
       6 -77.0536       7 -76.9410       8 -76.5859       9 -76.4629      10 -76.4001
      11 -76.2810      12 -76.2929      13 -76.3375      14 -76.4602      15 -76.3903
      16 -76.5767      17 -77.1117      18 -77.0890      19 -76.5522      20 -76.5102
      21 -76.4398      22 -76.3753      23 -76.2551      24 -76.2515      25 -76.2996
      26 -76.5015      27 -76.4669      28 -76.5670      29 -77.1376      30 -77.1412
      31 -76.5970      32 -76.4953      33 -76.3998      34 -76.2892      35 -76.2842
      36 -76.2853      37 -76.3524      38 -76.4739      39 -76.5459      40 -76.5490
      41 -77.0940      42 -77.3671      43 -76.5461      44 -76.4928      45 -76.5182
      46 -76.3598      47 -76.3082      48 -76.2807      49 -76.3072      50 -76.4103
      51 -76.4217      52 -76.9793      53 -77.5614      54 -77.0461      55 -77.0006
      56 -76.4482      57 -76.5270      58 -76.3284      59 -76.2537      60 -76.2066
      61 -76.3537      62 -76.4730      63 -76.4180      64 -76.5998      65 -77.1942
      66 -77.0359      67 -76.6381      68 -76.5064      69 -76.5745      70 -76.3319
      71 -76.3021      72 -76.2608      73 -13.0474      74 -13.1638      75 -13.1982
      76 -13.0764      77 -13.0756      78 -13.1950      79 -13.2445      80 -13.1000
      81 -13.0559      82 -13.3298      83 -13.3175      84 -13.1000      85 -13.0718
      86 -13.2145      87 -13.2265      88 -13.0787      89 -13.0700      90 -13.2552
      91 -13.2839      92 -13.0803      93 -13.0736      94 -13.1698      95 -13.1642
      96 -13.0792      97 -58.5912      98 -58.0032      99 -58.0908     100 -58.0337
     101 -58.5193     102 -58.1694     103 -44.7855     104 -44.6538     105 -44.8393
     106 -44.8465     107 -44.6152     108 -44.7415     109 -44.8495     110 -96.8684
     111 -96.6680     112 -96.8167     113 -96.8161     114 -96.6187     115 -96.7951
     116 -47.4320     117 -47.3860     118 -47.2186     119 -47.3548     120 -47.2602
```

Here p = 0.883, and C = 0.064 V with a scatter of 0.087 V, so the correction is 0.020 − 0.3512 × (−0.117)² + 0.3512 × (0.883)² − (0.883)(0.064) − (+1)(−0.021) = +0.253 eV. Charge 0 then relaxes by (−1497.1812 + (0.253)) − (−1497.5843 + (0.000)) = 0.66 eV.

At charge −1, with the atoms of charge 0, VASP ended with these iterations and levels, in eV.

```
       N       E                     dE             d eps       ncg     rms          rms(c)
...
DAV:  18    -0.149434219372E+04    0.65546E-02   -0.12278E-01  2416   0.721E-01    0.882E-01
DAV:  19    -0.149434127300E+04    0.92072E-03   -0.23060E-02  2376   0.366E-01    0.445E-01
DAV:  20    -0.149434142990E+04   -0.15690E-03   -0.10300E-02  2328   0.207E-01    0.554E-01
DAV:  21    -0.149434110819E+04    0.32170E-03   -0.50362E-03  2048   0.176E-01    0.403E-01
DAV:  22    -0.149434093818E+04    0.17001E-03   -0.38957E-03  2048   0.157E-01    0.205E-01
DAV:  23    -0.149434097908E+04   -0.40899E-04   -0.20421E-03  1632   0.125E-01
   1 F= -.14943410E+04 E0= -.14943356E+04  d E =-.108239E-01  mag=     1.0000

  free  energy   TOTEN  =     -1494.34097908 eV
  energy  without entropy=    -1494.33015521  energy(sigma->0) =    -1494.33556714

 spin component 1
 k-point     1 :       0.2300    0.3530    0.2500
  band No.  band energies     occupation
    410       0.4016      1.00000
    411       0.5682      1.00000
    412       0.5930      1.00000
    413       0.6319      1.00000
    414       0.7252      1.00000
    415       3.3058      0.61351
    416       3.3139      0.38649
    417       3.3847      0.00000
    418       3.4456      0.00000
    419       3.4889      0.00000
    420       3.6334      0.00000
    421       3.6618      0.00000
 spin component 2
 k-point     1 :       0.2300    0.3530    0.2500
  band No.  band energies     occupation
    409       0.3753      1.00000
    410       0.4043      1.00000
    411       0.5588      1.00000
    412       0.5921      1.00000
    413       0.6330      1.00000
    414       0.7158      1.00000
    415       3.4653      0.00000
    416       3.5246      0.00000
    417       3.5406      0.00000
    418       3.5686      0.00000
    419       3.5989      0.00000
    420       3.7287      0.00000
```

This single point took 8 min of wall time on 16 CPU cores. Its potentials at the atoms were these, and are compared with those of the old charge's relaxed cell. Its atoms are O 1 to 72, K 73 to 96, V 97 to 102, Nb 103 to 109, Sb 110 to 115 and Ta 116 to 120.

```
       1 -76.6019       2 -76.4939       3 -76.4819       4 -76.2660       5 -76.6840
       6 -76.6977       7 -76.2905       8 -76.5643       9 -76.5276      10 -76.6265
      11 -76.6437      12 -76.6335      13 -76.5560      14 -76.4688      15 -76.4524
      16 -76.3994      17 -76.7768      18 -76.7056      19 -76.3486      20 -76.4931
      21 -76.4656      22 -76.6322      23 -76.6085      24 -76.5856      25 -76.6220
      26 -76.5499      27 -76.5345      28 -76.3273      29 -76.7584      30 -76.7318
      31 -76.3185      32 -76.4792      33 -76.4458      34 -76.4928      35 -76.6443
      36 -76.6304      37 -76.6133      38 -76.4833      39 -76.4533      40 -76.3158
      41 -76.7261      42 -76.6025      43 -76.3471      44 -76.5608      45 -76.5467
      46 -76.6022      47 -76.6377      48 -76.6206      49 -76.5445      50 -76.4803
      51 -76.4266      52 -76.3597      53 -76.6744      54 -76.5932      55 -76.3593
      56 -76.5045      57 -76.4815      58 -76.6242      59 -76.6084      60 -76.5740
      61 -76.6325      62 -76.5543      63 -76.5218      64 -76.2954      65 -76.7337
      66 -76.6726      67 -76.2855      68 -76.4995      69 -76.4536      70 -76.5194
      71 -76.6372      72 -76.6151      73 -13.3725      74 -13.0158      75 -13.0144
      76 -13.3760      77 -13.3648      78 -13.0017      79 -13.0173      80 -13.3645
      81 -13.3751      82 -13.0073      83 -12.9858      84 -13.3699      85 -13.3710
      86 -13.0047      87 -13.0039      88 -13.3731      89 -13.3644      90 -13.0012
      91 -13.0153      92 -13.3688      93 -13.3752      94 -13.0155      95 -12.9988
      96 -13.3739      97 -57.4528      98 -57.5401      99 -57.5835     100 -57.5410
     101 -57.3929     102 -57.5331     103 -44.7848     104 -44.9657     105 -44.6682
     106 -44.7497     107 -44.9532     108 -44.7133     109 -44.7203     110 -96.8695
     111 -97.0061     112 -96.8525     113 -96.8883     114 -96.9761     115 -96.8416
     116 -47.4639     117 -47.4149     118 -47.5719     119 -47.4027     120 -47.5851
```

Here p = 0.000, and C = −0.168 V with a scatter of 0.177 V, so the correction is 0.000 − 0.3512 × (0.000)² + 0.3512 × (−1.000)² − (−1.000)(−0.168) − (−1)(0.000) = +0.183 eV. Charge −1 then relaxes by (−1494.3356 + (0.183)) − (−1494.6065 + (0.020)) = 0.43 eV. At these atoms the electron is spread widely enough to count as a band's, so the defect's own relaxation energy may be larger than this.

The level is the difference of the two formation energies, 4.34 − (1.29) = 3.05 eV above the valence band. At charge −1 the electron is on a host V 3.8 Å away. Charge −1 is never the lowest, so it is metastable. A carrier spread out at the other charge's atoms, so the marked energies may be only bounds, with no band shape.

| The carrier comes from or goes to the | Zero-phonon line (eV) | Absorption (eV) | Emission (eV) | Width at 300 K (eV) |
|---|---|---|---|---|
| conduction band | 3.52 − 3.05 = 0.47 | 0.47 + 0.66 = 1.12 ± 0.14 | 0.47 − 0.43 = 0.03 ± 0.20 or less |  |
| valence band | 3.05 | 3.05 + 0.43 = 3.48 ± 0.20 or more | 3.05 − 0.66 = 2.39 ± 0.14 |  |

## The Nb-on-Ta antisite (−1/−2)

Among the native defects, the two relaxed states gave these values.

| State | E_defect − E_perfect (eV) | Far atoms' constant (V) | E_corr (eV) | E_f against the pure elements, at E_F = 0 (eV) |
|---|---|---|---|---|
| Nb-on-Ta antisite at −1 | 28.143 | −0.021 | 0.020 | 4.34 |
| Nb-on-Ta antisite at −2 | 31.100 | −0.055 | 0.056 | 7.38 |

At charge −1, with the atoms of charge −2, VASP ended with these iterations and levels, in eV.

```
       N       E                     dE             d eps       ncg     rms          rms(c)
...
DAV:  17    -0.149418989715E+04    0.10547E-01   -0.13388E-01  2320   0.735E-01    0.126E+00
DAV:  18    -0.149418928173E+04    0.61542E-03   -0.37768E-02  2440   0.493E-01    0.718E-01
DAV:  19    -0.149418929596E+04   -0.14232E-04   -0.13681E-02  2392   0.277E-01    0.564E-01
DAV:  20    -0.149418933983E+04   -0.43873E-04   -0.71581E-03  2128   0.210E-01    0.413E-01
DAV:  21    -0.149418922376E+04    0.11607E-03   -0.33964E-03  2080   0.178E-01    0.126E-01
DAV:  22    -0.149418936862E+04   -0.14486E-03   -0.15478E-03  1632   0.102E-01
   1 F= -.14941894E+04 E0= -.14941894E+04  d E =-.152310E-12  mag=     1.0000

  free  energy   TOTEN  =     -1494.18936862 eV
  energy  without entropy=    -1494.18936862  energy(sigma->0) =    -1494.18936862

 spin component 1
 k-point     1 :       0.2300    0.3530    0.2500
  band No.  band energies     occupation
    410       0.4507      1.00000
    411       0.5125      1.00000
    412       0.5406      1.00000
    413       0.5751      1.00000
    414       0.6682      1.00000
    415       2.1766      1.00000
    416       2.3873      0.00000
    417       2.8185      0.00000
    418       2.9351      0.00000
    419       2.9944      0.00000
    420       3.0764      0.00000
    421       3.1496      0.00000
 spin component 2
 k-point     1 :       0.2300    0.3530    0.2500
  band No.  band energies     occupation
    409       0.3969      1.00000
    410       0.4505      1.00000
    411       0.5134      1.00000
    412       0.5392      1.00000
    413       0.5746      1.00000
    414       0.6685      1.00000
    415       2.7672      0.00000
    416       2.9812      0.00000
    417       3.0126      0.00000
    418       3.1165      0.00000
    419       3.1394      0.00000
    420       3.2398      0.00000
```

This single point took 9 min of wall time on 16 CPU cores. Its potentials at the atoms were these, and are compared with those of the old charge's relaxed cell. Its atoms are O 1 to 72, K 73 to 96, V 97 to 102, Nb 103 to 109, Sb 110 to 115 and Ta 116 to 120.

```
       1 -76.3883       2 -76.4205       3 -76.4540       4 -76.6734       5 -77.1652
       6 -77.3464       7 -76.6632       8 -76.4355       9 -76.4421      10 -76.3973
      11 -76.2634      12 -76.2964      13 -76.3346      14 -76.3930      15 -76.3773
      16 -76.6015      17 -77.1110      18 -77.0489      19 -76.5726      20 -76.4745
      21 -76.4770      22 -76.3710      23 -76.2603      24 -76.2718      25 -76.3161
      26 -76.4298      27 -76.4805      28 -76.5744      29 -77.1320      30 -77.1370
      31 -76.5970      32 -76.4644      33 -76.4253      34 -76.3019      35 -76.3029
      36 -76.3046      37 -76.2700      38 -76.5136      39 -76.4460      40 -76.5427
      41 -76.6388      42 -77.1203      43 -76.7877      44 -76.5094      45 -76.5363
      46 -76.2570      47 -76.3412      48 -76.3039      49 -76.3102      50 -76.4230
      51 -76.4345      52 -76.8285      53 -76.7600      54 -76.9516      55 -76.8175
      56 -76.5031      57 -76.4733      58 -76.3336      59 -76.2705      60 -76.2088
      61 -76.2963      62 -76.5061      63 -76.4000      64 -76.6724      65 -77.4036
      66 -76.7356      67 -76.6470      68 -76.5067      69 -76.4920      70 -76.2286
      71 -76.3040      72 -76.2562      73 -13.0990      74 -13.1863      75 -13.2009
      76 -13.1118      77 -13.1100      78 -13.2569      79 -13.3209      80 -13.1350
      81 -13.1035      82 -13.2389      83 -13.2283      84 -13.1215      85 -13.1077
      86 -13.2732      87 -13.3261      88 -13.1263      89 -13.1196      90 -13.2674
      91 -13.3034      92 -13.1303      93 -13.1173      94 -13.2978      95 -13.2760
      96 -13.1284      97 -58.1456      98 -58.0111      99 -58.0816     100 -57.7669
     101 -57.8878     102 -58.2903     103 -44.7755     104 -44.6384     105 -44.7515
     106 -44.7173     107 -44.5922     108 -44.7102     109 -44.6984     110 -96.8092
     111 -96.6744     112 -96.8004     113 -96.7993     114 -96.5796     115 -96.7935
     116 -47.4245     117 -47.3473     118 -47.2119     119 -47.3345     120 -47.2097
```

Here p = 1.765, and C = 0.068 V with a scatter of 0.074 V, so the correction is 0.056 − 0.3512 × (−0.235)² + 0.3512 × (0.765)² − (0.765)(0.068) − (+1)(−0.055) = +0.245 eV. Charge −1 then relaxes by (−1494.1894 + (0.245)) − (−1494.6065 + (0.020)) = 0.64 eV.

At charge −2, with the atoms of charge −1, VASP ended with these iterations and levels, in eV.

```
       N       E                     dE             d eps       ncg     rms          rms(c)
...
DAV:  20    -0.149138038126E+04   -0.10688E-02   -0.19551E-02  2408   0.363E-01    0.712E-01
DAV:  21    -0.149137937889E+04    0.10024E-02   -0.13355E-02  2256   0.285E-01    0.452E-01
DAV:  22    -0.149137937293E+04    0.59650E-05   -0.75979E-03  2216   0.232E-01    0.291E-01
DAV:  23    -0.149137965617E+04   -0.28324E-03   -0.49909E-03  2232   0.173E-01    0.199E-01
DAV:  24    -0.149137988420E+04   -0.22802E-03   -0.25935E-03  1832   0.114E-01    0.117E-01
DAV:  25    -0.149138001320E+04   -0.12901E-03   -0.79488E-04  1048   0.711E-02
   1 F= -.14913800E+04 E0= -.14913799E+04  d E =-.234285E-03  mag=     2.0000

  free  energy   TOTEN  =     -1491.38001320 eV
  energy  without entropy=    -1491.37977892  energy(sigma->0) =    -1491.37989606

 spin component 1
 k-point     1 :       0.2300    0.3530    0.2500
  band No.  band energies     occupation
    411       0.5784      1.00000
    412       0.5892      1.00000
    413       0.7321      1.00000
    414       0.7468      1.00000
    415       2.9620      1.00000
    416       3.2875      0.99731
    417       3.3663      0.00269
    418       3.4158      0.00000
    419       3.4893      0.00000
    420       3.5628      0.00000
    421       3.6135      0.00000
    422       3.6467      0.00000
 spin component 2
 k-point     1 :       0.2300    0.3530    0.2500
  band No.  band energies     occupation
    409       0.4712      1.00000
    410       0.5091      1.00000
    411       0.5695      1.00000
    412       0.5797      1.00000
    413       0.7230      1.00000
    414       0.7630      1.00000
    415       3.4745      0.00000
    416       3.6157      0.00000
    417       3.6612      0.00000
    418       3.6825      0.00000
    419       3.7312      0.00000
    420       3.8299      0.00000
```

This single point took 14 min of wall time on 16 CPU cores. Its potentials at the atoms were these, and are compared with those of the old charge's relaxed cell. Its atoms are O 1 to 72, K 73 to 96, V 97 to 102, Nb 103 to 109, Sb 110 to 115 and Ta 116 to 120.

```
       1 -76.6264       2 -76.4740       3 -76.5096       4 -76.1477       5 -76.5636
       6 -76.6831       7 -76.3368       8 -76.5375       9 -76.5451      10 -76.6610
      11 -76.6584      12 -76.6793      13 -76.5877      14 -76.4436      15 -76.4730
      16 -76.4016      17 -76.7016      18 -76.7422      19 -76.3581      20 -76.4816
      21 -76.4877      22 -76.6677      23 -76.6201      24 -76.6367      25 -76.5679
      26 -76.5180      27 -76.5548      28 -76.3098      29 -76.6640      30 -76.7519
      31 -76.2941      32 -76.4704      33 -76.4683      34 -76.4008      35 -76.6572
      36 -76.6784      37 -76.4566      38 -76.4618      39 -76.4468      40 -76.2872
      41 -76.6247      42 -76.2807      43 -76.3192      44 -76.5555      45 -76.4363
      46 -76.4466      47 -76.6529      48 -76.6191      49 -76.5304      50 -76.4685
      51 -76.3793      52 -76.3872      53 -76.5137      54 -75.8579      55 -76.3859
      56 -76.4661      57 -76.4608      58 -76.5991      59 -76.6272      60 -76.5638
      61 -76.6658      62 -76.5449      63 -76.4302      64 -76.2522      65 -76.6404
      66 -76.4379      67 -76.2106      68 -76.4696      69 -76.4410      70 -76.5353
      71 -76.6514      72 -76.5930      73 -13.4269      74 -13.0454      75 -13.0739
      76 -13.4363      77 -13.4148      78 -13.0360      79 -13.0778      80 -13.4155
      81 -13.4295      82 -13.0492      83 -13.0263      84 -13.4223      85 -13.4195
      86 -12.9909      87 -12.9876      88 -13.4170      89 -13.4219      90 -13.0422
      91 -13.0640      92 -13.4282      93 -13.4278      94 -13.0021      95 -12.9810
      96 -13.4212      97 -56.9534      98 -57.5261      99 -57.5370     100 -57.4659
     101 -56.8350     102 -57.4055     103 -44.7824     104 -44.9829     105 -44.5616
     106 -44.5924     107 -44.9199     108 -44.6895     109 -44.5660     110 -96.7857
     111 -97.0461     112 -96.8552     113 -96.8932     114 -96.9034     115 -96.7843
     116 -47.4722     117 -47.4039     118 -47.5178     119 -47.3073     120 -47.6019
```

Here p = 0.883, and C = −0.177 V with a scatter of 0.195 V, so the correction is 0.020 − 0.3512 × (−0.117)² + 0.3512 × (−1.117)² − (−1.117)(−0.177) − (−1)(−0.021) = +0.235 eV. Charge −2 then relaxes by (−1491.3799 + (0.235)) − (−1491.6493 + (0.056)) = 0.45 eV. At these atoms the electron is spread widely enough to count as a band's, so the defect's own relaxation energy may be larger than this.

The level is the difference of the two formation energies, 7.38 − (4.34) = 3.05 eV above the valence band. At charge −1 the electron is on a host V 3.8 Å away. At charge −2 an electron is on a host V 5.4 Å away. Charge −1 is never the lowest, so it is metastable. A carrier spread out at the other charge's atoms, so the marked energies may be only bounds, with no band shape.

| The carrier comes from or goes to the | Zero-phonon line (eV) | Absorption (eV) | Emission (eV) | Width at 300 K (eV) |
|---|---|---|---|---|
| conduction band | 3.52 − 3.05 = 0.47 | 0.47 + 0.64 = 1.11 ± 0.19 | 0.47 − 0.45 = 0.02 ± 0.24 or less |  |
| valence band | 3.05 | 3.05 + 0.45 = 3.49 ± 0.24 or more | 3.05 − 0.64 = 2.40 ± 0.19 |  |

## The Sb-on-Nb antisite (0/−1)

Among the native defects, the two relaxed states gave these values.

| State | E_defect − E_perfect (eV) | Far atoms' constant (V) | E_corr (eV) | E_f against the pure elements, at E_F = 0 (eV) |
|---|---|---|---|---|
| Sb-on-Nb antisite at 0 | 3.527 | 0.000 | 0.000 | 4.53 |
| Sb-on-Nb antisite at −1 | 6.635 | −0.126 | −0.085 | 7.61 |

At charge 0, with the atoms of charge −1, VASP ended with these iterations and levels, in eV.

```
       N       E                     dE             d eps       ncg     rms          rms(c)
...
DAV:   5    -0.151883171262E+04    0.49980E-02   -0.30300E-01  1240   0.135E+00    0.158E+00
DAV:   6    -0.151882982459E+04    0.18880E-02   -0.14559E-01  1152   0.919E-01    0.118E+00
DAV:   7    -0.151882359460E+04    0.62300E-02   -0.57914E-02  1248   0.615E-01    0.387E-01
DAV:   8    -0.151882244521E+04    0.11494E-02   -0.80269E-03  1112   0.245E-01    0.252E-01
DAV:   9    -0.151882224784E+04    0.19738E-03   -0.34261E-03  1096   0.136E-01    0.143E-01
DAV:  10    -0.151882226609E+04   -0.18252E-04   -0.50684E-04   504   0.699E-02
   1 F= -.15188223E+04 E0= -.15188223E+04  d E =-.129317E-13

  free  energy   TOTEN  =     -1518.82226609 eV
  energy  without entropy=    -1518.82226609  energy(sigma->0) =    -1518.82226609

 k-point     1 :       0.2300    0.3530    0.2500
  band No.  band energies     occupation
    406       0.5096      2.00000
    407       0.5556      2.00000
    408       0.5922      2.00000
    409       0.6335      2.00000
    410       0.6486      2.00000
    411       0.7440      2.00000
    412       2.5348      0.00000
    413       2.7753      0.00000
    414       2.8518      0.00000
    415       2.9720      0.00000
    416       3.1101      0.00000
    417       3.1266      0.00000
```

This single point took 5 min of wall time on 16 CPU cores. Its potentials at the atoms were these, and are compared with those of the old charge's relaxed cell. Its atoms are O 1 to 72, K 73 to 96, V 97 to 102, Nb 103 to 107, Sb 108 to 114 and Ta 115 to 120.

```
       1 -76.2207       2 -76.3799       3 -76.4716       4 -76.4607       5 -76.9995
       6 -77.3359       7 -76.4583       8 -76.3853       9 -76.3379      10 -76.2173
      11 -76.2145      12 -76.1952      13 -76.2286      14 -76.3307      15 -76.3311
      16 -76.8208      17 -77.4136      18 -76.9199      19 -76.7396      20 -76.3115
      21 -76.2592      22 -76.2571      23 -76.1564      24 -76.1142      25 -76.2467
      26 -76.3851      27 -76.3580      28 -76.5251      29 -77.1020      30 -77.0323
      31 -76.5477      32 -76.3405      33 -76.4424      34 -76.2189      35 -76.2007
      36 -76.1667      37 -76.2889      38 -76.4035      39 -76.3310      40 -76.7972
      41 -77.5369      42 -76.9561      43 -76.7999      44 -76.3892      45 -76.3858
      46 -76.2922      47 -76.1901      48 -76.1957      49 -76.2457      50 -76.3694
      51 -76.3072      52 -76.5024      53 -77.0227      54 -77.0472      55 -76.4903
      56 -76.2912      57 -76.3461      58 -76.2881      59 -76.1609      60 -76.1510
      61 -76.2765      62 -76.4263      63 -76.3743      64 -76.4852      65 -77.0755
      66 -77.0617      67 -76.5278      68 -76.4240      69 -76.3057      70 -76.3082
      71 -76.1893      72 -76.1888      73 -12.9776      74 -13.1166      75 -13.0922
      76 -12.9516      77 -12.9729      78 -13.1742      79 -13.1571      80 -12.9407
      81 -12.9779      82 -13.0829      83 -13.0307      84 -12.9513      85 -12.9609
      86 -13.1010      87 -13.0515      88 -12.9280      89 -12.9826      90 -13.1318
      91 -13.1218      92 -12.9505      93 -12.9705      94 -13.2563      95 -13.2209
      96 -12.9638      97 -57.9362      98 -58.3615      99 -58.0668     100 -58.6268
     101 -57.9461     102 -58.0160     103 -44.7502     104 -44.5315     105 -44.6557
     106 -44.7031     107 -44.5597     108 -96.7252     109 -96.5325     110 -96.7995
     111 -96.9706     112 -96.8292     113 -96.5690     114 -96.7935     115 -47.4086
     116 -47.2874     117 -47.1621     118 -47.4005     119 -47.3039     120 -47.2204
```

Here p = 0.883, and C = 0.057 V with a scatter of 0.103 V, so the correction is −0.085 − 0.3512 × (−0.117)² + 0.3512 × (0.883)² − (0.883)(0.057) − (+1)(−0.126) = +0.260 eV. Charge 0 then relaxes by (−1518.8223 + (0.260)) − (−1519.2225 + (0.000)) = 0.66 eV.

At charge −1, with the atoms of charge 0, VASP ended with these iterations and levels, in eV.

```
       N       E                     dE             d eps       ncg     rms          rms(c)
...
DAV:  18    -0.151592668709E+04    0.24008E-02   -0.84459E-02  2264   0.578E-01    0.724E-01
DAV:  19    -0.151592503476E+04    0.16523E-02   -0.33210E-02  2408   0.382E-01    0.374E-01
DAV:  20    -0.151592451424E+04    0.52052E-03   -0.47300E-03  2040   0.166E-01    0.274E-01
DAV:  21    -0.151592403053E+04    0.48371E-03   -0.35173E-03  1768   0.163E-01    0.170E-01
DAV:  22    -0.151592392448E+04    0.10605E-03   -0.27096E-03  1896   0.130E-01    0.130E-01
DAV:  23    -0.151592390656E+04    0.17922E-04   -0.12033E-03  1248   0.820E-02
   1 F= -.15159239E+04 E0= -.15159236E+04  d E =-.664134E-03  mag=     1.0000

  free  energy   TOTEN  =     -1515.92390656 eV
  energy  without entropy=    -1515.92324242  energy(sigma->0) =    -1515.92357449

 spin component 1
 k-point     1 :       0.2300    0.3530    0.2500
  band No.  band energies     occupation
    407       0.5112      1.00000
    408       0.6754      1.00000
    409       0.6873      1.00000
    410       0.7493      1.00000
    411       0.8415      1.00000
    412       3.3621      0.99135
    413       3.4294      0.00865
    414       3.4875      0.00000
    415       3.5657      0.00000
    416       3.6005      0.00000
    417       3.6833      0.00000
    418       3.7797      0.00000
 spin component 2
 k-point     1 :       0.2300    0.3530    0.2500
  band No.  band energies     occupation
    406       0.4830      1.00000
    407       0.5098      1.00000
    408       0.6714      1.00000
    409       0.6830      1.00000
    410       0.7498      1.00000
    411       0.8376      1.00000
    412       3.5356      0.00000
    413       3.5729      0.00000
    414       3.6424      0.00000
    415       3.6885      0.00000
    416       3.7289      0.00000
    417       3.8193      0.00000
```

This single point took 9 min of wall time on 16 CPU cores. Its potentials at the atoms were these, and are compared with those of the old charge's relaxed cell. Its atoms are O 1 to 72, K 73 to 96, V 97 to 102, Nb 103 to 107, Sb 108 to 114 and Ta 115 to 120.

```
       1 -76.4972       2 -76.4208       3 -76.3780       4 -76.2828       5 -76.7015
       6 -76.4677       7 -76.3042       8 -76.4105       9 -76.3987      10 -76.5389
      11 -76.5517      12 -76.5510      13 -76.4695      14 -76.4039      15 -76.3611
      16 -76.2837      17 -76.6277      18 -76.6126      19 -76.2404      20 -76.3347
      21 -76.2098      22 -76.5409      23 -76.5329      24 -76.5008      25 -76.5639
      26 -76.4792      27 -76.4332      28 -76.1752      29 -76.5830      30 -76.5243
      31 -76.1719      32 -76.3752      33 -76.3386      34 -76.4503      35 -76.5696
      36 -76.5445      37 -76.5190      38 -76.4053      39 -76.4226      40 -76.0619
      41 -76.4898      42 -76.6972      43 -76.0721      44 -76.4037      45 -76.4077
      46 -76.5382      47 -76.5640      48 -76.5474      49 -76.4702      50 -76.3857
      51 -76.3678      52 -76.3199      53 -76.6985      54 -76.6684      55 -76.2647
      56 -76.2257      57 -76.3587      58 -76.5368      59 -76.5288      60 -76.5055
      61 -76.5445      62 -76.4440      63 -76.4508      64 -76.1644      65 -76.5347
      66 -76.5575      67 -76.1648      68 -76.3649      69 -76.3648      70 -76.5030
      71 -76.5633      72 -76.5591      73 -13.2864      74 -12.9180      75 -12.8911
      76 -13.2696      77 -13.2896      78 -12.8888      79 -12.8632      80 -13.2442
      81 -13.2960      82 -12.9616      83 -12.9153      84 -13.2736      85 -13.2945
      86 -12.8935      87 -12.8272      88 -13.2272      89 -13.2793      90 -12.8990
      91 -12.8730      92 -13.2412      93 -13.2875      94 -12.8987      95 -12.8513
      96 -13.2525      97 -57.5990      98 -57.4321      99 -57.3297     100 -57.2708
     101 -57.5261     102 -57.3205     103 -44.6783     104 -44.8813     105 -44.6623
     106 -44.7255     107 -44.8766     108 -96.8372     109 -96.9208     110 -96.7681
     111 -96.7775     112 -96.7917     113 -96.9255     114 -96.7514     115 -47.4184
     116 -47.3155     117 -47.5146     118 -47.4236     119 -47.3131     120 -47.5766
```

Here p = 0.000, and C = −0.168 V with a scatter of 0.177 V, so the correction is 0.000 − 0.3512 × (0.000)² + 0.3512 × (−1.000)² − (−1.000)(−0.168) − (−1)(0.000) = +0.184 eV. Charge −1 then relaxes by (−1515.9236 + (0.184)) − (−1516.1148 + (−0.085)) = 0.46 eV. At these atoms the electron is spread widely enough to count as a band's, so the defect's own relaxation energy may be larger than this.

The level is the difference of the two formation energies, 7.61 − (4.53) = 3.08 eV above the valence band. At charge −1 the electron is on a host V 3.8 Å away. Charge −1 is never the lowest, so it is metastable. A carrier spread out at the other charge's atoms, so the marked energies may be only bounds, with no band shape.

| The carrier comes from or goes to the | Zero-phonon line (eV) | Absorption (eV) | Emission (eV) | Width at 300 K (eV) |
|---|---|---|---|---|
| conduction band | 3.52 − 3.08 = 0.44 | 0.44 + 0.66 = 1.10 ± 0.18 | 0.44 − 0.46 = −0.02 ± 0.20 or less (so no light) |  |
| valence band | 3.08 | 3.08 + 0.46 = 3.53 ± 0.20 or more | 3.08 − 0.66 = 2.42 ± 0.18 |  |

## Limits

Only two points fix each parabola, so a large change of structure is described roughly. No transition's strength was calculated, nor the rate at which it would pass without light, so these are where bands would lie and not how bright they would be. An absorption above the gap would be hidden by the crystal's own. The error bars leave out the cell's size and the functional. The Sb-on-Ta antisite (0/−1) and Sb-on-Ta antisite (−1/−2) are left out, as the orbital that would be filled or emptied is centred far from the defect.
